# Tests for magnetic moments: La2Cr5O18

The nominal charges in La2Cr5O18 are La +3, Cr +6 and O -2.

Our DFT code, spin-polarised r²SCAN, polymorph S3, seeded moments: parallel (some lines and columns)
Crystal: 50 atoms, lattice volume = 761.877 Å³
Starting moments: Σ|m| = 50 μB on 50 of 50 sites
SCF iter   1: F=-79265.307754 eV  dr2=1.46e2  M=0.000 μB ∫|m|=8.195 μB
SCF iter   2: F=-79348.302046 eV  dr2=3.28e1  M=0.000 μB ∫|m|=6.642 μB
SCF iter  13: F=-79372.986471 eV  dr2=7.67e-5  M=0.000 μB ∫|m|=0.121 μB
SCF iter  25: F=-79372.986741 eV  dr2=3.62e-10  M=0.000 μB ∫|m|=0.000 μB
SCF converged after 25 iterations
Magnetization: 0.0000 μB (200.0000 up, 200.0000 down)
Absolute magnetization: 0.0001 μB (∫|ρ↑−ρ↓|, with the PAW one-centre terms)
E sigma→0 (E₀):  -79372.986741 eV

Our DFT code, spin-polarised r²SCAN, polymorph S3, seeded moments: opposed 1 (some lines and columns)
Crystal: 50 atoms, lattice volume = 761.877 Å³
Starting moments: Σ|m| = 50 μB on 50 of 50 sites
SCF iter   1: F=-79274.009158 eV  dr2=1.34e2  M=0.000 μB ∫|m|=13.366 μB
SCF iter   2: F=-79349.297285 eV  dr2=2.91e1  M=0.000 μB ∫|m|=14.822 μB
SCF iter  14: F=-79372.986237 eV  dr2=9.29e-5  M=0.000 μB ∫|m|=0.173 μB
SCF iter  27: F=-79372.986741 eV  dr2=1.30e-10  M=0.000 μB ∫|m|=0.000 μB
SCF converged after 27 iterations
Magnetization: 0.0000 μB (200.0000 up, 200.0000 down)
Absolute magnetization: 0.0001 μB (∫|ρ↑−ρ↓|, with the PAW one-centre terms)
E sigma→0 (E₀):  -79372.986741 eV

Our DFT code, spin-polarised r²SCAN, polymorph S3, seeded moments: opposed 2 (some lines and columns)
Crystal: 50 atoms, lattice volume = 761.877 Å³
Starting moments: Σ|m| = 50 μB on 50 of 50 sites
SCF iter   1: F=-79273.202980 eV  dr2=1.35e2  M=0.000 μB ∫|m|=11.581 μB
SCF iter   2: F=-79348.824418 eV  dr2=2.99e1  M=0.000 μB ∫|m|=12.767 μB
SCF iter  14: F=-79372.986375 eV  dr2=9.23e-5  M=0.000 μB ∫|m|=0.146 μB
SCF iter  26: F=-79372.986741 eV  dr2=3.02e-10  M=0.000 μB ∫|m|=0.000 μB
SCF converged after 26 iterations
Magnetization: 0.0000 μB (200.0000 up, 200.0000 down)
Absolute magnetization: 0.0001 μB (∫|ρ↑−ρ↓|, with the PAW one-centre terms)
E sigma→0 (E₀):  -79372.986741 eV

Our DFT code, spin-polarised r²SCAN, polymorph S7, seeded moments: parallel (some lines and columns)
Crystal: 50 atoms, lattice volume = 773.766 Å³
Starting moments: Σ|m| = 50 μB on 50 of 50 sites
SCF iter   1: F=-79264.403659 eV  dr2=1.47e2  M=0.000 μB ∫|m|=8.164 μB
SCF iter   2: F=-79347.335885 eV  dr2=3.36e1  M=0.000 μB ∫|m|=6.636 μB
SCF iter  13: F=-79372.925993 eV  dr2=9.15e-5  M=0.000 μB ∫|m|=0.127 μB
SCF iter  24: F=-79372.926283 eV  dr2=8.17e-10  M=0.000 μB ∫|m|=0.000 μB
SCF converged after 24 iterations
Magnetization: 0.0000 μB (200.0000 up, 200.0000 down)
Absolute magnetization: 0.0001 μB (∫|ρ↑−ρ↓|, with the PAW one-centre terms)
E sigma→0 (E₀):  -79372.926283 eV

Our DFT code, spin-polarised r²SCAN, polymorph S7, seeded moments: opposed 1 (some lines and columns)
Crystal: 50 atoms, lattice volume = 773.766 Å³
Starting moments: Σ|m| = 50 μB on 50 of 50 sites
SCF iter   1: F=-79273.298543 eV  dr2=1.34e2  M=0.000 μB ∫|m|=13.312 μB
SCF iter   2: F=-79348.359816 eV  dr2=2.99e1  M=0.000 μB ∫|m|=14.879 μB
SCF iter  14: F=-79372.925769 eV  dr2=1.10e-4  M=0.000 μB ∫|m|=0.174 μB
SCF iter  27: F=-79372.926283 eV  dr2=7.77e-11  M=0.000 μB ∫|m|=0.000 μB
SCF converged after 27 iterations
Magnetization: 0.0000 μB (200.0000 up, 200.0000 down)
Absolute magnetization: 0.0001 μB (∫|ρ↑−ρ↓|, with the PAW one-centre terms)
E sigma→0 (E₀):  -79372.926283 eV

Our DFT code, spin-polarised r²SCAN, polymorph S7, seeded moments: opposed 2 (some lines and columns)
Crystal: 50 atoms, lattice volume = 773.766 Å³
Starting moments: Σ|m| = 50 μB on 50 of 50 sites
SCF iter   1: F=-79271.832432 eV  dr2=1.36e2  M=0.000 μB ∫|m|=12.269 μB
SCF iter   2: F=-79347.874575 eV  dr2=3.07e1  M=0.000 μB ∫|m|=13.412 μB
SCF iter  14: F=-79372.925899 eV  dr2=6.74e-5  M=0.000 μB ∫|m|=0.152 μB
SCF iter  26: F=-79372.926283 eV  dr2=1.68e-10  M=0.000 μB ∫|m|=0.000 μB
SCF converged after 26 iterations
Magnetization: 0.0000 μB (200.0000 up, 200.0000 down)
Absolute magnetization: 0.0001 μB (∫|ρ↑−ρ↓|, with the PAW one-centre terms)
E sigma→0 (E₀):  -79372.926283 eV

Our DFT code, spin-polarised r²SCAN, polymorph S10, seeded moments: parallel (some lines and columns)
Crystal: 50 atoms, lattice volume = 752.441 Å³
Starting moments: Σ|m| = 50 μB on 50 of 50 sites
SCF iter   1: F=-79267.309581 eV  dr2=1.43e2  M=0.000 μB ∫|m|=8.237 μB
SCF iter   2: F=-79348.549066 eV  dr2=3.23e1  M=0.000 μB ∫|m|=6.664 μB
SCF iter  14: F=-79372.659781 eV  dr2=5.97e-5  M=0.000 μB ∫|m|=0.095 μB
SCF iter  26: F=-79372.659933 eV  dr2=1.62e-10  M=0.000 μB ∫|m|=0.000 μB
SCF converged after 26 iterations
Magnetization: 0.0000 μB (200.0000 up, 200.0000 down)
Absolute magnetization: 0.0001 μB (∫|ρ↑−ρ↓|, with the PAW one-centre terms)
E sigma→0 (E₀):  -79372.659933 eV

Our DFT code, spin-polarised r²SCAN, polymorph S10, seeded moments: opposed 1 (some lines and columns)
Crystal: 50 atoms, lattice volume = 752.441 Å³
Starting moments: Σ|m| = 50 μB on 50 of 50 sites
SCF iter   1: F=-79276.117306 eV  dr2=1.31e2  M=0.000 μB ∫|m|=13.417 μB
SCF iter   2: F=-79349.787963 eV  dr2=2.85e1  M=0.000 μB ∫|m|=14.702 μB
SCF iter  14: F=-79372.659395 eV  dr2=1.02e-4  M=0.000 μB ∫|m|=0.173 μB
SCF iter  27: F=-79372.659933 eV  dr2=3.28e-11  M=0.000 μB ∫|m|=0.000 μB
SCF converged after 27 iterations
Magnetization: 0.0000 μB (200.0000 up, 200.0000 down)
Absolute magnetization: 0.0001 μB (∫|ρ↑−ρ↓|, with the PAW one-centre terms)
E sigma→0 (E₀):  -79372.659933 eV

Our DFT code, spin-polarised r²SCAN, polymorph S10, seeded moments: opposed 2 (some lines and columns)
Crystal: 50 atoms, lattice volume = 752.441 Å³
Starting moments: Σ|m| = 50 μB on 50 of 50 sites
SCF iter   1: F=-79273.039947 eV  dr2=1.35e2  M=0.000 μB ∫|m|=11.786 μB
SCF iter   2: F=-79348.911822 eV  dr2=2.99e1  M=0.000 μB ∫|m|=12.299 μB
SCF iter  14: F=-79372.659581 eV  dr2=6.55e-5  M=0.000 μB ∫|m|=0.140 μB
SCF iter  27: F=-79372.659933 eV  dr2=6.87e-11  M=0.000 μB ∫|m|=0.000 μB
SCF converged after 27 iterations
Magnetization: 0.0000 μB (200.0000 up, 200.0000 down)
Absolute magnetization: 0.0001 μB (∫|ρ↑−ρ↓|, with the PAW one-centre terms)
E sigma→0 (E₀):  -79372.659933 eV

Our DFT code, spin-polarised r²SCAN, polymorph S17, seeded moments: parallel (some lines and columns)
Crystal: 50 atoms, lattice volume = 751.922 Å³
Starting moments: Σ|m| = 50 μB on 50 of 50 sites
SCF iter   1: F=-79266.580274 eV  dr2=1.44e2  M=0.000 μB ∫|m|=8.192 μB
SCF iter   2: F=-79348.100469 eV  dr2=3.26e1  M=0.000 μB ∫|m|=6.639 μB
SCF iter  14: F=-79372.617584 eV  dr2=5.10e-5  M=0.000 μB ∫|m|=0.090 μB
SCF iter  26: F=-79372.617721 eV  dr2=1.53e-10  M=0.000 μB ∫|m|=0.000 μB
SCF converged after 26 iterations
Magnetization: 0.0000 μB (200.0000 up, 200.0000 down)
Absolute magnetization: 0.0001 μB (∫|ρ↑−ρ↓|, with the PAW one-centre terms)
E sigma→0 (E₀):  -79372.617721 eV

Our DFT code, spin-polarised r²SCAN, polymorph S17, seeded moments: opposed 1 (some lines and columns)
Crystal: 50 atoms, lattice volume = 751.922 Å³
Starting moments: Σ|m| = 50 μB on 50 of 50 sites
SCF iter   1: F=-79275.847752 eV  dr2=1.31e2  M=0.000 μB ∫|m|=13.407 μB
SCF iter   2: F=-79349.231031 eV  dr2=2.88e1  M=0.000 μB ∫|m|=14.962 μB
SCF iter  14: F=-79372.617251 eV  dr2=8.40e-5  M=0.000 μB ∫|m|=0.169 μB
SCF iter  27: F=-79372.617721 eV  dr2=8.46e-11  M=0.000 μB ∫|m|=0.000 μB
SCF converged after 27 iterations
Magnetization: 0.0000 μB (200.0000 up, 200.0000 down)
Absolute magnetization: 0.0001 μB (∫|ρ↑−ρ↓|, with the PAW one-centre terms)
E sigma→0 (E₀):  -79372.617721 eV

Our DFT code, spin-polarised r²SCAN, polymorph S17, seeded moments: opposed 2 (some lines and columns)
Crystal: 50 atoms, lattice volume = 751.922 Å³
Starting moments: Σ|m| = 50 μB on 50 of 50 sites
SCF iter   1: F=-79274.309891 eV  dr2=1.33e2  M=0.000 μB ∫|m|=11.457 μB
SCF iter   2: F=-79348.466286 eV  dr2=2.99e1  M=0.000 μB ∫|m|=12.608 μB
SCF iter  14: F=-79372.617402 eV  dr2=6.95e-5  M=0.000 μB ∫|m|=0.133 μB
SCF iter  27: F=-79372.617721 eV  dr2=7.43e-11  M=0.000 μB ∫|m|=0.000 μB
SCF converged after 27 iterations
Magnetization: 0.0000 μB (200.0000 up, 200.0000 down)
Absolute magnetization: 0.0001 μB (∫|ρ↑−ρ↓|, with the PAW one-centre terms)
E sigma→0 (E₀):  -79372.617721 eV

Our DFT code, spin-polarised r²SCAN, polymorph S4, seeded moments: parallel (some lines and columns)
Crystal: 50 atoms, lattice volume = 761.091 Å³
Starting moments: Σ|m| = 50 μB on 50 of 50 sites
SCF iter   1: F=-79266.455442 eV  dr2=1.44e2  M=0.000 μB ∫|m|=8.170 μB
SCF iter   2: F=-79348.792906 eV  dr2=3.21e1  M=0.000 μB ∫|m|=6.622 μB
SCF iter  13: F=-79372.950266 eV  dr2=7.38e-5  M=0.000 μB ∫|m|=0.117 μB
SCF iter  24: F=-79372.950525 eV  dr2=7.73e-10  M=0.000 μB ∫|m|=0.000 μB
SCF converged after 24 iterations
Magnetization: 0.0000 μB (200.0000 up, 200.0000 down)
Absolute magnetization: 0.0001 μB (∫|ρ↑−ρ↓|, with the PAW one-centre terms)
E sigma→0 (E₀):  -79372.950525 eV

Our DFT code, spin-polarised r²SCAN, polymorph S4, seeded moments: opposed 1 (some lines and columns)
Crystal: 50 atoms, lattice volume = 761.091 Å³
Starting moments: Σ|m| = 50 μB on 50 of 50 sites
SCF iter   1: F=-79275.155282 eV  dr2=1.32e2  M=0.000 μB ∫|m|=12.686 μB
SCF iter   2: F=-79349.491029 eV  dr2=2.88e1  M=0.000 μB ∫|m|=14.060 μB
SCF iter  14: F=-79372.950049 eV  dr2=9.23e-5  M=0.000 μB ∫|m|=0.174 μB
SCF iter  27: F=-79372.950525 eV  dr2=5.52e-11  M=0.000 μB ∫|m|=0.000 μB
SCF converged after 27 iterations
Magnetization: 0.0000 μB (200.0000 up, 200.0000 down)
Absolute magnetization: 0.0001 μB (∫|ρ↑−ρ↓|, with the PAW one-centre terms)
E sigma→0 (E₀):  -79372.950525 eV

Our DFT code, spin-polarised r²SCAN, polymorph S4, seeded moments: opposed 2 (some lines and columns)
Crystal: 50 atoms, lattice volume = 761.091 Å³
Starting moments: Σ|m| = 50 μB on 50 of 50 sites
SCF iter   1: F=-79273.929791 eV  dr2=1.34e2  M=0.000 μB ∫|m|=11.331 μB
SCF iter   2: F=-79348.898202 eV  dr2=2.96e1  M=0.000 μB ∫|m|=12.452 μB
SCF iter  14: F=-79372.950208 eV  dr2=7.26e-5  M=0.000 μB ∫|m|=0.134 μB
SCF iter  27: F=-79372.950525 eV  dr2=4.05e-11  M=0.000 μB ∫|m|=0.000 μB
SCF converged after 27 iterations
Magnetization: 0.0000 μB (200.0000 up, 200.0000 down)
Absolute magnetization: 0.0001 μB (∫|ρ↑−ρ↓|, with the PAW one-centre terms)
E sigma→0 (E₀):  -79372.950525 eV

Our DFT code, spin-polarised r²SCAN, polymorph S5, seeded moments: parallel (some lines and columns)
Crystal: 50 atoms, lattice volume = 753.457 Å³
Starting moments: Σ|m| = 50 μB on 50 of 50 sites
SCF iter   1: F=-79266.157154 eV  dr2=1.45e2  M=0.000 μB ∫|m|=8.201 μB
SCF iter   2: F=-79348.444101 eV  dr2=3.25e1  M=0.000 μB ∫|m|=6.645 μB
SCF iter  13: F=-79372.851106 eV  dr2=8.66e-5  M=0.000 μB ∫|m|=0.128 μB
SCF iter  25: F=-79372.851387 eV  dr2=6.47e-10  M=0.000 μB ∫|m|=0.000 μB
SCF converged after 25 iterations
Magnetization: 0.0000 μB (200.0000 up, 200.0000 down)
Absolute magnetization: 0.0001 μB (∫|ρ↑−ρ↓|, with the PAW one-centre terms)
E sigma→0 (E₀):  -79372.851387 eV

Our DFT code, spin-polarised r²SCAN, polymorph S5, seeded moments: opposed 1 (some lines and columns)
Crystal: 50 atoms, lattice volume = 753.457 Å³
Starting moments: Σ|m| = 50 μB on 50 of 50 sites
SCF iter   1: F=-79274.647738 eV  dr2=1.33e2  M=0.000 μB ∫|m|=13.510 μB
SCF iter   2: F=-79349.493892 eV  dr2=2.88e1  M=0.000 μB ∫|m|=14.883 μB
SCF iter  14: F=-79372.850902 eV  dr2=7.62e-5  M=0.000 μB ∫|m|=0.173 μB
SCF iter  27: F=-79372.851387 eV  dr2=7.68e-11  M=0.000 μB ∫|m|=0.000 μB
SCF converged after 27 iterations
Magnetization: 0.0000 μB (200.0000 up, 200.0000 down)
Absolute magnetization: 0.0001 μB (∫|ρ↑−ρ↓|, with the PAW one-centre terms)
E sigma→0 (E₀):  -79372.851387 eV

Our DFT code, spin-polarised r²SCAN, polymorph S5, seeded moments: opposed 2 (some lines and columns)
Crystal: 50 atoms, lattice volume = 753.457 Å³
Starting moments: Σ|m| = 50 μB on 50 of 50 sites
SCF iter   1: F=-79273.622100 eV  dr2=1.34e2  M=0.000 μB ∫|m|=11.948 μB
SCF iter   2: F=-79349.134334 eV  dr2=2.95e1  M=0.000 μB ∫|m|=12.949 μB
SCF iter  13: F=-79372.850690 eV  dr2=1.33e-4  M=0.000 μB ∫|m|=0.208 μB
SCF iter  25: F=-79372.851387 eV  dr2=5.11e-10  M=0.000 μB ∫|m|=0.000 μB
SCF converged after 25 iterations
Magnetization: 0.0000 μB (200.0000 up, 200.0000 down)
Absolute magnetization: 0.0001 μB (∫|ρ↑−ρ↓|, with the PAW one-centre terms)
E sigma→0 (E₀):  -79372.851387 eV

Our DFT code, spin-polarised r²SCAN, polymorph S6, seeded moments: parallel (some lines and columns)
Crystal: 50 atoms, lattice volume = 756.301 Å³
Starting moments: Σ|m| = 50 μB on 50 of 50 sites
SCF iter   1: F=-79265.982125 eV  dr2=1.45e2  M=0.000 μB ∫|m|=8.156 μB
SCF iter   2: F=-79348.429885 eV  dr2=3.23e1  M=0.000 μB ∫|m|=6.618 μB
SCF iter  13: F=-79372.852511 eV  dr2=7.86e-5  M=0.000 μB ∫|m|=0.124 μB
SCF iter  25: F=-79372.852787 eV  dr2=5.53e-10  M=0.000 μB ∫|m|=0.000 μB
SCF converged after 25 iterations
Magnetization: 0.0000 μB (200.0000 up, 200.0000 down)
Absolute magnetization: 0.0001 μB (∫|ρ↑−ρ↓|, with the PAW one-centre terms)
E sigma→0 (E₀):  -79372.852787 eV

Our DFT code, spin-polarised r²SCAN, polymorph S6, seeded moments: opposed 1 (some lines and columns)
Crystal: 50 atoms, lattice volume = 756.301 Å³
Starting moments: Σ|m| = 50 μB on 50 of 50 sites
SCF iter   1: F=-79274.584710 eV  dr2=1.33e2  M=0.000 μB ∫|m|=13.495 μB
SCF iter   2: F=-79349.735347 eV  dr2=2.84e1  M=0.000 μB ∫|m|=14.828 μB
SCF iter  14: F=-79372.852308 eV  dr2=1.01e-4  M=0.000 μB ∫|m|=0.164 μB
SCF iter  27: F=-79372.852787 eV  dr2=7.55e-11  M=0.000 μB ∫|m|=0.000 μB
SCF converged after 27 iterations
Magnetization: 0.0000 μB (200.0000 up, 200.0000 down)
Absolute magnetization: 0.0001 μB (∫|ρ↑−ρ↓|, with the PAW one-centre terms)
E sigma→0 (E₀):  -79372.852787 eV

Our DFT code, spin-polarised r²SCAN, polymorph S6, seeded moments: opposed 2 (some lines and columns)
Crystal: 50 atoms, lattice volume = 756.301 Å³
Starting moments: Σ|m| = 50 μB on 50 of 50 sites
SCF iter   1: F=-79274.322900 eV  dr2=1.33e2  M=0.000 μB ∫|m|=12.535 μB
SCF iter   2: F=-79349.524176 eV  dr2=2.87e1  M=0.000 μB ∫|m|=13.773 μB
SCF iter  14: F=-79372.852355 eV  dr2=6.67e-5  M=0.000 μB ∫|m|=0.168 μB
SCF iter  26: F=-79372.852787 eV  dr2=1.81e-10  M=0.000 μB ∫|m|=0.000 μB
SCF converged after 26 iterations
Magnetization: 0.0000 μB (200.0000 up, 200.0000 down)
Absolute magnetization: 0.0001 μB (∫|ρ↑−ρ↓|, with the PAW one-centre terms)
E sigma→0 (E₀):  -79372.852787 eV

Our DFT code, spin-polarised r²SCAN, polymorph S8, seeded moments: parallel (some lines and columns)
Crystal: 50 atoms, lattice volume = 748.059 Å³
Starting moments: Σ|m| = 50 μB on 50 of 50 sites
SCF iter   1: F=-79267.088859 eV  dr2=1.43e2  M=0.000 μB ∫|m|=8.171 μB
SCF iter   2: F=-79349.856300 eV  dr2=3.06e1  M=0.000 μB ∫|m|=6.612 μB
SCF iter  13: F=-79372.746699 eV  dr2=7.95e-5  M=0.000 μB ∫|m|=0.111 μB
SCF iter  24: F=-79372.746943 eV  dr2=5.75e-10  M=0.000 μB ∫|m|=0.000 μB
SCF converged after 24 iterations
Magnetization: 0.0000 μB (200.0000 up, 200.0000 down)
Absolute magnetization: 0.0000 μB (∫|ρ↑−ρ↓|, with the PAW one-centre terms)
E sigma→0 (E₀):  -79372.746943 eV

Our DFT code, spin-polarised r²SCAN, polymorph S8, seeded moments: opposed 1 (some lines and columns)
Crystal: 50 atoms, lattice volume = 748.059 Å³
Starting moments: Σ|m| = 50 μB on 50 of 50 sites
SCF iter   1: F=-79276.017344 eV  dr2=1.31e2  M=0.000 μB ∫|m|=13.190 μB
SCF iter   2: F=-79350.724035 eV  dr2=2.71e1  M=0.000 μB ∫|m|=14.615 μB
SCF iter  14: F=-79372.746540 eV  dr2=5.47e-5  M=0.000 μB ∫|m|=0.160 μB
SCF iter  26: F=-79372.746943 eV  dr2=1.01e-10  M=0.000 μB ∫|m|=0.000 μB
SCF converged after 26 iterations
Magnetization: 0.0000 μB (200.0000 up, 200.0000 down)
Absolute magnetization: 0.0001 μB (∫|ρ↑−ρ↓|, with the PAW one-centre terms)
E sigma→0 (E₀):  -79372.746943 eV

Our DFT code, spin-polarised r²SCAN, polymorph S8, seeded moments: opposed 2 (some lines and columns)
Crystal: 50 atoms, lattice volume = 748.059 Å³
Starting moments: Σ|m| = 50 μB on 50 of 50 sites
SCF iter   1: F=-79273.481174 eV  dr2=1.34e2  M=0.000 μB ∫|m|=11.735 μB
SCF iter   2: F=-79350.082342 eV  dr2=2.81e1  M=0.000 μB ∫|m|=12.524 μB
SCF iter  13: F=-79372.746304 eV  dr2=1.83e-4  M=0.000 μB ∫|m|=0.160 μB
SCF iter  25: F=-79372.746943 eV  dr2=2.85e-10  M=0.000 μB ∫|m|=0.000 μB
SCF converged after 25 iterations
Magnetization: 0.0000 μB (200.0000 up, 200.0000 down)
Absolute magnetization: 0.0001 μB (∫|ρ↑−ρ↓|, with the PAW one-centre terms)
E sigma→0 (E₀):  -79372.746943 eV
